# A shear to the peak of the stress for S7: TiXeO3

Its self-consistent runs, the preliminary ones and those for corrections included. Energies and band edges depend on the program, functional, cutoff and k-points. A gap that is reported also takes in k-points off these meshes
| Program | Functional | Cutoff (eV) | Cell | Å³/atom | k-points | Energy (eV) | Band edges on its mesh (eV) | Pressure (GPa) | Largest force (eV/Å) |
| --- | --- | --- | --- | --- | --- | --- | --- | --- | --- |
| Our DFT code | r2scan+rvv10 (spin) | 500 | Ti12Xe12O36 | 22.858 | 5 | −115463.63165 | 1.7200 3.5917 | 0.027 | 0.2191 |
| Our DFT code | r2scan+rvv10 (spin) | 500 | Ti12Xe12O36 | 22.746 | 5 | −115464.68660 | 1.4044 3.6330 | −0.051 | 0.0246 |
| Our DFT code | r2scan+rvv10 (spin) | 500 | Ti12Xe12O36 | 22.747 | 5 | −115464.68442 | 1.4043 3.6326 | −0.000 | 0.0068 |
| Our DFT code | r2scan+rvv10 (spin) | 500 | Ti12Xe12O36 | 22.747 | 20 | −115464.68437 | 1.4054 3.6327 | −0.000 | 0.0068 |
| Our DFT code | r2scan+rvv10 (spin) | 500 | Ti12Xe12O36 | 22.747 | 7 | −115464.68941 | 1.3827 3.6309 | −0.004 | 0.0019 |
| Our DFT code | r2scan+rvv10 (spin) | 500 | Ti12Xe12O36 | 22.974 | 7 | −115464.63967 | 1.2881 3.5332 | −0.485 | 0.0010 |
| Our DFT code | r2scan+rvv10 (spin) | 500 | Ti12Xe12O36 | 22.974 | 7 | −115464.65369 | 1.2912 3.5093 | −0.374 | 0.0010 |
| Our DFT code | r2scan+rvv10 (spin) | 500 | Ti12Xe12O36 | 22.974 | 7 | −115464.68461 | 1.2908 3.5412 | −0.059 | 0.0008 |
| Our DFT code | r2scan+rvv10 (spin) | 500 | Ti12Xe12O36 | 22.747 | 7 | −115464.67785 | 1.3807 3.6303 | −0.006 | 0.0011 |
| Our DFT code | r2scan+rvv10 (spin) | 500 | Ti12Xe12O36 | 22.747 | 7 | −115464.68752 | 1.3804 3.6312 | −0.002 | 0.0023 |
| Our DFT code | r2scan+rvv10 (spin) | 500 | Ti12Xe12O36 | 22.726 | 7 | −115464.68954 | 1.3915 3.6392 | 0.000 | 0.0004 |
| Our DFT code | r2scan+rvv10 (spin) | 500 | Ti12Xe12O36 | 22.663 | 7 | −115464.68527 | 1.4215 3.6635 | 0.015 | 0.0022 |
| Our DFT code | r2scan+rvv10 (spin) | 500 | Ti12Xe12O36 | 22.734 | 7 | −115464.68636 | 1.3900 3.6352 | −0.001 | 0.0009 |
| Our DFT code | r2scan+rvv10 (spin) | 500 | Ti12Xe12O36 | 22.745 | 7 | −115464.68123 | 1.3996 3.6291 | −0.004 | 0.0020 |
| Our DFT code | r2scan+rvv10 (spin) | 500 | Ti12Xe12O36 | 22.721 | 7 | −115464.68190 | 1.4162 3.6383 | −0.002 | 0.0018 |
| Our DFT code | r2scan+rvv10 (spin) | 500 | Ti12Xe12O36 | 22.696 | 7 | −115464.68251 | 1.4322 3.6480 | 0.000 | 0.0264 |
| Our DFT code | r2scan+rvv10 (spin) | 500 | Ti12Xe12O36 | 22.696 | 7 | −115464.68373 | 1.4217 3.6482 |  | 0.0163 |
| Our DFT code | r2scan+rvv10 (spin) | 500 | Ti12Xe12O36 | 22.696 | 7 | −115464.68374 | 1.4223 3.6482 | 0.003 | 0.0022 |
| Our DFT code | r2scan+rvv10 (spin) | 500 | Ti12Xe12O36 | 22.612 | 7 | −115464.68069 | 1.4296 3.6822 | 0.021 | 0.0079 |
| Our DFT code | r2scan+rvv10 (spin) | 500 | Ti12Xe12O36 | 22.612 | 7 | −115464.68110 | 1.4370 3.6822 | 0.019 | 0.0172 |
| Our DFT code | r2scan+rvv10 (spin) | 500 | Ti12Xe12O36 | 22.612 | 7 | −115464.68111 | 1.4378 3.6822 | 0.021 | 0.0018 |
| Our DFT code | r2scan+rvv10 (spin) | 500 | Ti12Xe12O36 | 22.710 | 7 | −115464.68481 | 1.4130 3.6426 | −0.001 | 0.0015 |
| Our DFT code | r2scan+rvv10 (spin) | 500 | Ti12Xe12O36 | 22.701 | 7 | −115464.68490 | 1.4159 3.6460 | −0.001 | 0.0021 |
| Our DFT code | r2scan+rvv10 (spin) | 500 | Ti12Xe12O36 | 22.730 | 7 | −115464.68835 | 1.3895 3.6373 | −0.000 | 0.0006 |
| Our DFT code | r2scan+rvv10 (spin) | 500 | Ti12Xe12O36 | 22.740 | 7 | −115464.68339 | 1.3927 3.6323 | −0.001 | 0.0019 |
| Our DFT code | r2scan+rvv10 (spin) | 500 | Ti12Xe12O36 | 22.732 | 7 | −115464.68734 | 1.3886 3.6363 | −0.000 | 0.0013 |
| Our DFT code | r2scan+rvv10 (spin) | 500 | Ti12Xe12O36 | 22.737 | 7 | −115464.68486 | 1.3905 3.6338 | −0.001 | 0.0014 |
